# Carrier masses: K5Mn5Se3Br9, polymorph S57

The nominal charges in K5Mn5Se3Br9 are K +1, Mn +2, Se -2 and Br -1.

Band edges (VASP, r²SCAN+U without spin–orbit coupling; interpolated by BoltzTraP2)
| State | Share that it stands for at 300 K | k-points | Valence top (eV) | Conduction bottom (eV) | Gap (eV) | Fit's miss at held-out points (meV) |
| --- | --- | --- | --- | --- | --- | --- |
| S57 | 1.00 | 172 | 1.714 | 4.296 | 2.582 | 0.9 |

Spins
U − J is 1.6 eV on Mn d, as fixed by matching HSE06's moment in this compound. The moments were started opposed, as in the lowest of the calculated orders that fit this cell, and the cell ended with 5.0 μB. That state is kept at every temperature. That parts the two spins' edges by 78 meV for holes and 193 meV for electrons. Once heat disorders the moments both spins would count alike, which can double a band's effective density of states and add up to (k/e) ln 2 to the size of its Seebeck coefficient.

Effective masses at 300 K and a net doping of 10¹⁷ per cm³, in mₑ (BoltzTraP2; the conductivity mass is the harmonic mean of three perpendicular axes; k and [u v w], a lattice direction within 8°, refer to the cell that was run, which may be oblique and unlike the conventional one, and directions in round brackets are Cartesian in its frame; ± is the largest change with a tenth of the k-points left out)
| State | Carriers | Edge at k | Valleys there, with spin | Band's width (eV) | Conductivity mass | Lightest | Heaviest | Density-of-states mass |
| --- | --- | --- | --- | --- | --- | --- | --- | --- |
| S57 | holes | (0, 0, 0) | 1 | 0.72 | 1.47 ± 0.01 | 0.50 along [1 0 0] | over 30 along [0 −1 2] | 2.3 |
| S57 | electrons | (0, 0, 0) | 1 | 0.41 | 0.603 ± 0.007 | 0.41 along [1 0 0] | 0.84 along (0.07, 0.92, 0.37) | 0.35 |

The undoped crystal, with the gap for atoms at rest as these bands have it
| State | T (K) | Gap (eV) | N_c (per cm³) | N_v (per cm³) | Carriers of each kind (per cm³) |
| --- | --- | --- | --- | --- | --- |
| S57 | 300 | 2.58 | 5.2×10¹⁸ | 8.8×10¹⁹ | 0.0044 |
| S57 | 600 | 2.58 | 5.1×10¹⁹ | 1.8×10²⁰ | 1.4×10⁹ |
| S57 | 900 | 2.58 | 1.6×10²⁰ | 3.0×10²⁰ | 1.3×10¹³ |

The doped crystal at 300 K with one time between collisions (none for a conductivity mass over 3, and no Hall factor across an axis with such a mass)
| State | Carriers | Hall factor at 10¹⁷, for a field along the lightest, middle and heaviest axes |
| --- | --- | --- |
| S57 | electrons | 1.46, 1.41, 1.44 |

No mobility from the Boltzmann equation
For holes and electrons: Moments that heat has disordered would scatter the carriers and change their bands, which this calculation leaves out.

Wall time and hardware
VASP, r²SCAN+U, the density and the bands at 172 k-points, with their fit; 22 atoms; 10545 s on 16 CPUs (Intel Xeon @ 2.80GHz)
BoltzTraP2, four fits of the bands with their transport sums; 22 atoms; 25 s on 4 CPUs (AMD EPYC)
BoltzTraP2, one fit with the sums for the Hall factor; 22 atoms; 8 s on 16 CPUs (AMD EPYC)
